# Powder patterns and thermal motion: KAsPo3, polymorph S51

DFT here is VASP in r²SCAN+rVV10.

The nominal charges in KAsPo3 are K +1, As +5 and Po -2.

Conventional cell of polymorph S51 in DFT, without thermal expansion
| Space group | a (Å) | b | c | α (°) | β | γ |
| --- | --- | --- | --- | --- | --- | --- |
| P1 | 6.579 | 6.865 | 25.898 | 92.6 | 93.0 | 94.8 |

Its highest X-ray peaks from 2θ = 3.1° to 70°, simulated for a wavelength of 1.5406 Å and lines 0.12° wide, each given by the reflection that adds the most at its top
| h k l | d (Å) | 2θ (°) | Peak's height (highest = 100) |
| --- | --- | --- | --- |
| 0 1 −1 | 6.689 | 13.23 | 35 |
| 0 1 −4 | 4.816 | 18.41 | 100 |
| 0 2 −3 | 3.232 | 27.58 | 44 |
| 2 0 −2 | 3.217 | 27.71 | 42 |
| 2 −1 2 | 2.953 | 30.24 | 65 |
| 0 1 8 | 2.864 | 31.21 | 77 |

Mean square displacements in S51 at 300 K, in PET-MAD (Å²)
| K | As | Po |
| --- | --- | --- |
| 0.0733 | 0.0280 | 0.0341 |

Limits and warnings
Texture, absorption, anomalous scattering and diffuse scattering are left out.
The peaks' angles have no error bar, since PET-MAD's relaxed structure is too far from DFT's for their lines to be compared.
No thermal expansion could be calculated for S51, so its cell is the static one, and a warm sample's lines would shift.
For these phonons DFT's structure of S51 was relaxed afresh in PET-MAD, which changed it by 5.0% in volume and up to 1.13 Å in an atom's place. Only the thermal motion and expansion come from the result, which can differ from the search's structure too.
With the force constants interpolated between the supercell's own wave vectors, S51 has imaginary modes down to 0.68i THz, which are left out of any sum that meets them. At q = (0, 1/2, 1/2) in the conventional cell's reciprocal axes, interpolation gives 0.68i THz, and a supercell that holds that wave vector gives 0.19 THz. So that mode is an artefact of the interpolation. False softness tends to overstate the atoms' thermal motion, and makes other values that hang on the lowest modes less sure.
In S51 52% of the rms force at 600 K isn't harmonic, so its values at that temperature and above are rough.
For K in S51 46% of the rms force isn't harmonic at 300 K, so that element's motion is rough from there.
No separate long-range electric term is added to the phonons, so the splitting of longitudinal from transverse optical modes is missing at Γ and rough near it.
No neutron scattering length is tabulated for Po in pymatgen, so there is no neutron pattern.

Potential
The potential here is PET-MAD (pet-mad-s v1.6.0), an open one that learned r²SCAN and covers these elements. It has no spin–orbit coupling, and no bar covers that. Po is given a mass of 208.98, and the heat and damage of radioactive decay are left out.
